# Phonons of AlAs in DFT: CsAlSnAs2

Calculated with VASP (r²SCAN+rVV10) and phonopy.

## The displacements

| Run | Atom | Displacement (Å) | Energy above the undisplaced cell (meV) | Restoring force over displacement (eV/Å²) | Electronic steps |
| --- | --- | --- | --- | --- | --- |
| 1 | Al 1 | −0.0107 −0.0053 0.0160 | 2.01 | 9.995 | 13 |
| 2 | As 21 | −0.0107 −0.0053 0.0160 | 2.27 | 11.370 | 12 |
| 3 | Al 1 | 0.0107 0.0053 −0.0160 | 2.06 | 10.355 | 15 |
| 4 | As 21 | 0.0107 0.0053 −0.0160 | 2.21 | 11.008 | 14 |

## The run that the report quotes

```
DAV:   6    -0.443742690607E+03    0.13725E-02   -0.17794E-03  4608   0.285E-01    0.312E-01
DAV:   7    -0.443742843088E+03   -0.15248E-03   -0.30885E-04  4184   0.952E-02    0.201E-01
DAV:   8    -0.443742940071E+03   -0.96983E-04   -0.28823E-05  3968   0.157E-01    0.106E-01
DAV:   9    -0.443743005894E+03   -0.65824E-04   -0.25247E-05  4880   0.380E-02    0.399E-02
DAV:  10    -0.443743026190E+03   -0.20296E-04   -0.23121E-06  2456   0.488E-02    0.183E-02
DAV:  11    -0.443743034339E+03   -0.81483E-05   -0.26911E-06  2488   0.258E-02    0.989E-03
DAV:  12    -0.443743034432E+03   -0.93380E-07   -0.23387E-06  2424   0.178E-02
   1 F= -.44374303E+03 E0= -.44374303E+03  d E =-.115055E-20
```

```
  FREE ENERGIE OF THE ION-ELECTRON SYSTEM (eV)
  ---------------------------------------------------
  free  energy   TOTEN  =      -443.74303443 eV

  energy  without entropy=     -443.74303443  energy(sigma->0) =     -443.74303443
 POSITION                                       TOTAL-FORCE (eV/Angst)
 -----------------------------------------------------------------------------------
     -7.07799     -1.41560     -7.07799        -0.007938     -0.003671      0.010988
     -7.07799      1.41560     -4.24679        -0.002063     -0.000243     -0.002199
    -12.74038     -4.24679     -4.24679         0.000070      0.003554     -0.003621
     -4.24679     -1.41560     -4.24679        -0.003734     -0.000265     -0.001412
     -9.90918     -7.07799     -4.24679         0.003536     -0.004026     -0.002062
     -9.90918     -4.24679     -1.41560         0.002319      0.000238      0.000380
     -7.07799     -4.24679      7.07799        -0.000397      0.001864     -0.000237
     -7.07799     -7.07799     -1.41560         0.000524     -0.000604      0.000616
     -7.07799     -4.24679      1.41560         0.001757     -0.000794      0.000437
     -9.90918     -1.41560      1.41560        -0.000517      0.001522      0.004676
     -9.90918     -4.24679     -7.07799        -0.065807     -0.062210      0.068619
     -9.90918     -1.41560     -4.24679        -0.000225     -0.000436     -0.002017
     -7.07799     -1.41560      4.24679        -0.000462      0.000446      0.000825
     -7.07799     -4.24679     -4.24679        -0.000167     -0.000155     -0.000992
     -7.07799     -1.41560     -1.41560         0.001843     -0.000912      0.001505
     -9.90918     -9.90918      4.24679        -0.000616      0.000679     -0.000639
     -4.24679     -4.24679     -1.41560         0.011106     -0.021746      0.029318
     -4.24679     -1.41560      1.41560         0.000460     -0.001076      0.000930
    -12.74038     -7.07799     -1.41560        -0.043484      0.032507      0.048317
     -9.90918     -7.07799      1.41560        -0.000010      0.000025      0.000599
     -8.50428     -2.83654     -8.47755         0.122243      0.064234     -0.180720
     -8.49359     -0.00000     -5.66239         0.002818      0.004692      0.003940
     -8.49358     -8.49358      2.83120         0.000230      0.000230      0.001389
     -5.66239     -2.83120     -5.66239         0.003557      0.001614      0.001416
     -5.66239     -0.00000     -2.83120         0.000433      0.000437      0.000589
    -11.32478     -5.66239     -2.83120        -0.008613      0.004158      0.007911
     -8.49358     -5.66239      5.66239         0.004519     -0.008085      0.008314
     -2.83120     -0.00000      0.00000        -0.000763      0.000068      0.000287
     -8.49358     -5.66239     -0.00000        -0.000453      0.000240     -0.000187
    -11.32478     -2.83119      0.00000        -0.006285     -0.006758     -0.005014
    -11.32478     -5.66239     -8.49358        -0.001057     -0.002139     -0.000154
     -5.66239     -5.66239      2.83120        -0.006698     -0.003684      0.006552
     -8.49359     -2.83120      2.83119         0.000062     -0.001038      0.000755
     -8.49358     -5.66239     -5.66239        -0.003250     -0.003614      0.004867
     -8.49358     -2.83120     -2.83119        -0.000699     -0.000325      0.000400
     -5.66239     -2.83120      5.66239         0.000432     -0.000396      0.000316
     -5.66239     -5.66239     -2.83120         0.001526      0.000078     -0.000136
     -5.66239     -2.83119      0.00000        -0.003810      0.004502     -0.002894
     -8.49358     -0.00000      0.00000        -0.001782      0.001319     -0.000520
    -11.32478     -8.49358      0.00000         0.001395     -0.000227     -0.001144
 -----------------------------------------------------------------------------------
    total drift:                               -0.000072     -0.000315     -0.000019
```

## Frequencies at the wave vectors that the supercell holds, in THz

(0.100, 0.150, 0.450): 2.53 3.10 5.68 10.38 10.46 11.09

(0.200, 0.300, −0.100): 3.00 3.23 5.23 10.15 10.25 11.52

(−0.000, 0.500, 0.500): 3.13 3.13 6.54 10.01 10.01 11.87

(−0.200, 0.200, −0.400): 3.63 4.10 5.87 10.05 10.34 10.63

(0.500, 0.250, −0.250): 3.98 4.20 5.96 10.13 10.26 10.36

Further known sources of error: the phonons' missing dipole–dipole term.
